# Thermal conductivity of the lattice: Fr3Pd5, polymorph S20

The DFT runs are in VASP (r²SCAN+rVV10).

Fr3Pd5 is treated as an alloy, with no charges.

Thermal conductivity of the lattice of polymorph S20, from three-phonon and isotope scattering in PET-MAD (phono3py, relaxation times, with the terms between branches)
| T (K) | Mean over directions (W/(m K)) | Share from coherence between branches |
| --- | --- | --- |
| 100 | 1.19 | 10% |
| 200 | 0.730 | 20% |
| 300 | 0.548 | 28% |
| 600 | 0.348 | 42% |
| 900 | 0.276 | 51% |

At 300 K, in W/(m K)
| Mean | Error bar | Along a | Along b | Along c | Mean with 30 nm grains |
| --- | --- | --- | --- | --- | --- |
| 0.55 | ±0.14 | 0.793 | 0.157 | 0.736 | 0.501 |

Sources of the error bar of S20, added in quadrature
| Source | Arithmetic | Change (W/(m K)) |
| --- | --- | --- |
| Mesh, carried on to an endless one | (0.548 − 0.522)/(∛(420/200) − 1) | 0.093 |
| Range of the constants | 0.573 − 0.522 | 0.051 |
| The potential against DFT, in the particle part | 0.395 × (1.06²/1.11^3.5 − 1) | −0.087 |
| The potential against DFT, in the coherence | 0.153 × (1/√1.11 − 1) | −0.008 |

Diffusivity κ/C and effusivity √(κC) of S20, from the mean conductivity and the harmonic heat capacity
| T (K) | κ (W/(m K)) | C (MJ/(m³ K)) | Diffusivity (mm²/s) | Effusivity (W √s/(m² K)) |
| --- | --- | --- | --- | --- |
| 100 | 1.19 | 0.934 | 1.27 | 1050 |
| 300 | 0.548 | 1.10 | 0.497 | 780 |
| 600 | 0.348 | 1.12 | 0.310 | 630 |

The modes of S20 at 300 K, with medians weighted by the heat carried as particles
| Median frequency (THz) | Speed (km/s) | Lifetime (ps) | Mean free path (nm) |
| --- | --- | --- | --- |
| 2.0 | 1.21 | 1.9 | 2.2 |

Anharmonicity of S20
| T (K) | Width ÷ frequency, capped at 100%, mean by heat capacity | Heat capacity in overdamped modes | Anharmonic share of the rms force |
| --- | --- | --- | --- |
| 100 | 1.4% | 0.0% | 17% |
| 300 | 4.1% | 0.0% | 27% |
| 600 | 8.2% | 0.0% | 35% |

The potential's forces over r²SCAN+rVV10's, in a shaken cell of S20
| Part | Ratio | Rms miss |
| --- | --- | --- |
| Harmonic | 1.11 | 15% |
| Anharmonic | 1.06 | 24% |

Limits and warnings
The bar is the mean's alone, and covers the mesh and the range of the third-order constants, and the potential's difference from DFT. It doesn't cover the harmonic supercell's size, four-phonon scattering, the shift of frequencies with temperature or defects, which may matter more.
This is the lattice's part alone. If it is a metal, as in the DFT that relaxed it, the electrons carry heat too and scatter the phonons, and both are left out.
For Fr in S20 44% of the rms force isn't harmonic at 600 K, so that element's motion is rough from there.
The values are for a perfect crystal, and assume that the phase survives at each temperature.

Potential
The potential here is PET-MAD (pet-mad-s v1.6.0), an open one that learned r²SCAN and covers these elements. It has no spin–orbit coupling, and no bar covers that. Fr is given a mass of 223.02, and the heat and damage of radioactive decay are left out.

Wall time and hardware
The test of anharmonicity, the third-order constants and phono3py's three runs, in PET-MAD, for S20 (16 atoms in the cell): 617 s on 60 CPU cores, of which the potential used 32.
Three self-consistent points with forces in r²SCAN+rVV10 (VASP, without symmetry), for S20 (16 atoms in the cell): 46 min on 16 CPU cores.


